# Thermal expansion and heat capacity: NaZn2AsSe, polymorph S306

The nominal charges in NaZn2AsSe are Na +1, Zn +2, As -3 and Se -2.

Thermal expansion and heat capacity of polymorph S306, from harmonic phonons in the learned potential
| At 300 K | Value | Error bar | The bar covers |
| --- | --- | --- | --- |
| Volume expansion, first order (10⁻⁶/K) | 45.6 | ±9.1 | supercell, mesh and strain; the two theories; the overall force ratio to DFT |
| Volume expansion, quasi-harmonic over volume (10⁻⁶/K) | 54.0 | ±9.5 | the two theories; the fit's range; the overall force ratio to DFT |
| Grüneisen parameter, αBV/Cv | 1.02 | ±0.19 | supercell, mesh and strain; the two theories; the overall force ratio to DFT |
| Cp (J/(K mol of atoms)) | 24.12 | ±0.13 | supercell, mesh and strain; the expansion's bar |
| Vibrational entropy (J/(K mol of atoms)) | 37.92 | ±0.61 | supercell, mesh and strain; the overall force ratio to DFT |
| Static bulk modulus (GPa) | 41.1 | ±2.0 | supercell, mesh and strain; the overall force ratio to DFT |
| Bulk modulus, quasi-harmonic over volume (GPa) | 37.2 | ±1.9 | the fit's range; the overall force ratio to DFT |
| Cp (J/(g K)) | 0.392 | ±0.002 | supercell, mesh and strain; the expansion's bar |
| Debye temperature of the hot limit, from the mean square frequency (K) | 296 | not calculated | nothing |

Linear expansion of S306 at 300 K, to first order (10⁻⁶/K)
| Run | Along a | Along b | Along c | Least principal value | Middle | Greatest |
| --- | --- | --- | --- | --- | --- | --- |
| Main | 10.4 | 10.4 | 24.8 | 10.4 | 10.4 | 24.8 |
| Repeated with other settings | 10.6 | 10.6 | 24.6 | 10.6 | 10.6 | 24.6 |

Against temperature
| T (K) | Volume expansion, first order (10⁻⁶/K) | Volume expansion, quasi-harmonic over volume (10⁻⁶/K) | Cp, first order (J/(g K)) | Bulk modulus, quasi-harmonic over volume (GPa) |
| --- | --- | --- | --- | --- |
| 100 | 32.0 | 34.9 | 0.284 | 39.8 |
| 200 | 42.9 | 48.5 | 0.369 | 38.6 |
| 300 | 45.6 | 54.0 | 0.392 | 37.2 |
| 400 | 46.6 | 58.1 | 0.402 | 35.8 |
| 600 | 47.4 | 66.4 | 0.412 | 32.9 |
| 900 | 47.7 | 83.0 | 0.421 | 28.0 |

Sources of the error bar on the first-order volume expansion of S306, added in quadrature
| Source | Arithmetic | Change (10⁻⁶/K) |
| --- | --- | --- |
| supercell, mesh and strain | 45.72 − 45.63 | 0.09 |
| the two theories | 53.99 − 45.63 | 8.36 |
| the overall force ratio to DFT | 45.63 × (1.05²/1.02 − 1) | 3.69 |

Limits and warnings
No bar covers anharmonicity beyond the quasi-harmonic level or the functional's error. The test against DFT enters only as overall ratios of the forces in a fixed cell, and strains nothing, so the potential's error can be far over these bars, most of all in the bulk modulus.
In S306 43% of the rms force at 600 K isn't harmonic, so its values at that temperature and above are rough.
No separate long-range electric term is added to the phonons, so the splitting of longitudinal from transverse optical modes is missing at Γ and rough near it.
Values above room temperature assume that the phase survives.

Wall time and hardware
The relaxation and the phonons at rest, under strain and at each volume, with their tests, in the learned potential, for S306 (15 atoms in the cell): 14 s on one H100 and 20 CPU cores, both shared with up to five other calculations.


The route over volume fits a parabola to the phonons' free energy and entropy. On the same volumes, other polynomials give:
| T (K) | Fit | Volume expansion (10⁻⁶/K) | Bulk modulus (GPa) |
| --- | --- | --- | --- |
| 900 | Parabola, as above | 83.0 | 28.0 |
| 900 | Cubic | 100.2 | 22.9 |
| 900 | Quartic | 102.6 | 22.9 |
So these quasi-harmonic values hang on the fit's order, which no bar covers. The higher orders also follow the noise more, so they
  don't replace the parabola's.